# A search for hops corrected by DFT for F3-1: Zn5SbSe4SCl3

Its self-consistent runs
| Program | Functional | Cutoff (eV) | Cell | Å³/atom | k-points | Energy (eV) | Pressure (GPa) | Largest force (eV/Å) |
| --- | --- | --- | --- | --- | --- | --- | --- | --- |
| VASP | r2scan+rvv10 (charge -2) | 600 | Zn19Sb4Se16S4Cl12 | 24.982 | 1 | −632.40737 | 1.854 | 0.3404 |
| VASP | r2scan+rvv10 (charge -2) | 600 | Zn19Sb4Se16S4Cl12 | 24.982 | 1 | −632.51134 | 1.797 | 0.1836 |
| VASP | r2scan+rvv10 (charge -2) | 600 | Zn19Sb4Se16S4Cl12 | 24.982 | 1 | −632.53365 | 1.802 | 0.0342 |
| VASP | r2scan+rvv10 (charge -2) | 600 | Zn19Sb4Se16S4Cl12 | 24.982 | 1 | −632.51665 | 1.867 | 0.3353 |
| VASP | r2scan+rvv10 (charge -2) | 600 | Zn19Sb4Se16S4Cl12 | 24.982 | 1 | −632.60305 | 1.813 | 0.0440 |
| VASP | r2scan+rvv10 (charge -2) | 600 | Zn19Sb4Se16S4Cl12 | 24.982 | 1 | −632.48020 | 1.614 | 0.1873 |
| VASP | r2scan+rvv10 (charge -2) | 600 | Zn19Sb4Se16S4Cl12 | 24.982 | 1 | −632.53315 | 1.670 | 0.0453 |
| VASP | r2scan+rvv10 (charge -2) | 600 | Zn19Sb4Se16S4Cl12 | 24.982 | 1 | −632.56056 | 2.051 | 0.2586 |
| VASP | r2scan+rvv10 (charge -2) | 600 | Zn19Sb4Se16S4Cl12 | 24.982 | 1 | −632.63168 | 1.798 | 0.0529 |
| VASP | r2scan+rvv10 (charge -2) | 600 | Zn19Sb4Se16S4Cl12 | 24.982 | 1 | −631.56754 | 1.676 | 0.3693 |
| VASP | r2scan+rvv10 (charge -2) | 600 | Zn19Sb4Se16S4Cl12 | 24.982 | 1 | −631.65579 | 1.561 | 0.2595 |
| VASP | r2scan+rvv10 (charge -2) | 600 | Zn19Sb4Se16S4Cl12 | 24.982 | 1 | −631.68152 | 1.641 | 0.0760 |
| VASP | r2scan+rvv10 (charge -2) | 600 | Zn19Sb4Se16S4Cl12 | 24.982 | 1 | −631.68610 | 1.648 | 0.0844 |
| VASP | r2scan+rvv10 (charge -2) | 600 | Zn19Sb4Se16S4Cl12 | 24.982 | 1 | −632.07002 | 1.612 | 0.2510 |
| VASP | r2scan+rvv10 (charge -2) | 600 | Zn19Sb4Se16S4Cl12 | 24.982 | 1 | −632.14145 | 1.680 | 0.0516 |
| VASP | r2scan+rvv10 (charge -2) | 600 | Zn19Sb4Se16S4Cl12 | 24.982 | 1 | −631.20765 | 1.584 | 0.5163 |
| VASP | r2scan+rvv10 (charge -2) | 600 | Zn19Sb4Se16S4Cl12 | 24.982 | 1 | −631.37830 | 1.597 | 0.2598 |
| VASP | r2scan+rvv10 (charge -2) | 600 | Zn19Sb4Se16S4Cl12 | 24.982 | 1 | −631.42659 | 1.574 | 0.2602 |
| VASP | r2scan+rvv10 (charge -2) | 600 | Zn19Sb4Se16S4Cl12 | 24.982 | 1 | −631.44440 | 1.581 | 0.0693 |
| VASP | r2scan+rvv10 (charge -2) | 600 | Zn19Sb4Se16S4Cl12 | 24.982 | 1 | −631.45076 | 1.600 | 0.1055 |
